# Searches of neighbouring compositions: K2Ca2Ge3F18

DFT here is VASP in r²SCAN+rVV10. “The potential” is a learned interatomic potential.

KCaGe2F11, as DFT relaxed it:
P-1; a 7.124, b 7.328, c 7.690, α 97.6, β 91.5, γ 99.9
K 2i 0.331 0.463 0.246
Ca 2i 0.792 0.144 0.313
Ge 2i 0.848 0.620 0.277
Ge 2i 0.730 0.056 0.809
F 2i 0.601 0.223 0.901
F 2i 0.214 0.996 0.977
F 2i 0.991 0.330 0.534
F 2i 0.946 0.412 0.203
F 2i 0.045 0.752 0.157
F 2i 0.528 0.868 0.768
F 2i 0.238 0.167 0.652
F 2i 0.114 0.097 0.281
F 2i 0.684 0.120 0.595
F 2i 0.696 0.581 0.089
F 2i 0.322 0.525 0.606
K has 8 F at 2.55–2.95 Å; Ca has 8 F at 2.30–2.69 Å; Ge has 6 F at 1.75–1.93 Å.

The relaxation of KCaGe2F11 on the coarser k-mesh, printed by the script:
step   energy/eV  volume/Å³  force/(eV/Å)  pressure/GPa  cycles
   1  -249.00614    398.492        0.5969         2.112      15
   2  -249.02469    390.572        0.5889         2.727      12
   3   -249.1147    388.297        0.1374        -0.112      27
   4  -249.11249    392.214        0.1695        -0.409      13
   5  -249.13365    389.822        0.0477         0.604      15
   6  -249.13371    393.993        0.0418        -0.224      13
   7   -249.1363    391.546        0.0127        -0.052      11

VASP's OSZICAR for KCaGe2F11, on the final 4×3×3 k-mesh:
       N       E                     dE             d eps       ncg     rms          rms(c)
DAV:   1    -0.249107533287E+03   -0.24911E+03   -0.54409E+00  8620   0.206E+01    0.275E+00
DAV:   2    -0.249138399264E+03   -0.30866E-01   -0.87616E-01 11100   0.904E+00    0.420E+00
DAV:   3    -0.249148695538E+03   -0.10296E-01   -0.48180E-02  9516   0.139E+00    0.471E+00
DAV:   4    -0.249137979181E+03    0.10716E-01   -0.29378E-02 10276   0.270E+00    0.207E+00
DAV:   5    -0.249137170633E+03    0.80855E-03   -0.19354E-02  9924   0.100E+00    0.122E+00
DAV:   6    -0.249137135085E+03    0.35548E-04   -0.15305E-03 11468   0.353E-01    0.112E+00
DAV:   7    -0.249137141758E+03   -0.66730E-05   -0.24546E-04  9764   0.209E-01    0.825E-01
DAV:   8    -0.249136992691E+03    0.14907E-03   -0.13512E-03  8924   0.792E-01    0.230E-01
DAV:   9    -0.249137003935E+03   -0.11244E-04   -0.46976E-04 10308   0.153E-01    0.157E-01
DAV:  10    -0.249137013168E+03   -0.92333E-05   -0.12346E-05  4788   0.625E-02    0.177E-01
DAV:  11    -0.249136987794E+03    0.25374E-04   -0.13165E-04  7340   0.260E-01    0.461E-02
DAV:  12    -0.249136989200E+03   -0.14062E-05   -0.40054E-05  6292   0.680E-02
   1 F= -.24913699E+03 E0= -.24913699E+03  d E =-.348619E-15

KCa2Ge3F17, as DFT relaxed it:
P-1; a 6.895, b 10.092, c 10.142, α 106.7, β 103.4, γ 102.4
K 2i 0.034 0.848 0.576
Ca 2i 0.411 0.200 0.221
Ca 2i 0.232 0.608 0.190
Ge 2i 0.137 0.805 0.939
Ge 1h 0.500 0.500 0.500
Ge 2i 0.785 0.717 0.135
Ge 1f 0.500 0.000 0.500
F 2i 0.430 0.386 0.833
F 2i 0.314 0.982 0.043
F 2i 0.591 0.163 0.658
F 2i 0.763 0.886 0.225
F 2i 0.445 0.892 0.612
F 2i 0.701 0.273 0.966
F 2i 0.739 0.210 0.200
F 2i 0.361 0.296 0.041
F 2i 0.980 0.174 0.907
F 2i 0.596 0.446 0.349
F 2i 0.758 0.984 0.535
F 2i 0.306 0.323 0.418
F 2i 0.954 0.880 0.852
F 2i 0.328 0.577 0.404
F 2i 0.141 0.440 0.953
F 2i 0.051 0.370 0.164
F 2i 0.978 0.722 0.291
K has 8 F at 2.60–2.91 Å; Ca has 7 or 8 F at 2.26–2.54 Å; Ge has 6 F at 1.74–1.97 Å.

The relaxation of KCa2Ge3F17 on the coarser k-mesh, printed by the script:
step   energy/eV  volume/Å³  force/(eV/Å)  pressure/GPa  cycles
   1  -385.69397    631.861        0.6172         1.884      13
   2  -385.68966    619.307        0.6148         2.719      13
   3  -385.84358    628.307         0.038        -0.185      15
   4  -385.83875    628.875        0.0707        -0.068      14
   5  -385.85319    629.097        0.0206        -0.213      10
   6  -385.85417    626.399         0.018         0.113      11
   7  -385.85481    627.138        0.0196         0.048      13

VASP's OSZICAR for KCa2Ge3F17, on the final 4×3×3 k-mesh:
       N       E                     dE             d eps       ncg     rms          rms(c)
DAV:   1    -0.385863426921E+03   -0.38586E+03   -0.81936E+00 13712   0.237E+01    0.412E+00
DAV:   2    -0.385854613726E+03    0.88132E-02   -0.85894E-01 15368   0.622E+00    0.298E+00
DAV:   3    -0.385849163165E+03    0.54506E-02   -0.18490E-01 15256   0.263E+00    0.166E+00
DAV:   4    -0.385852277688E+03   -0.31145E-02   -0.55408E-02 15744   0.146E+00    0.607E-01
DAV:   5    -0.385852453181E+03   -0.17549E-03   -0.31911E-03 16376   0.772E-01    0.186E-01
DAV:   6    -0.385852643918E+03   -0.19074E-03   -0.24952E-03 16176   0.254E-01    0.252E-01
DAV:   7    -0.385852671230E+03   -0.27312E-04   -0.24443E-04 13688   0.101E-01    0.339E-01
DAV:   8    -0.385852638009E+03    0.33221E-04   -0.57161E-05  9008   0.203E-01    0.128E-01
DAV:   9    -0.385852624999E+03    0.13010E-04   -0.11618E-04 11448   0.775E-02
   1 F= -.38585262E+03 E0= -.38585262E+03  d E =-.997728E-43

KCaGeF7, as DFT relaxed it:
P21/c; a 7.488, b 7.700, c 10.856, α 90.0, β 115.5, γ 90.0
K 4e 0.613 0.763 0.425
Ca 4e 0.990 0.968 0.775
Ge 4e 0.752 0.236 0.438
F 4e 0.992 0.797 0.959
F 4e 0.263 0.902 0.184
F 4e 0.767 0.073 0.563
F 4e 0.695 0.396 0.540
F 4e 0.820 0.074 0.347
F 4e 0.502 0.686 0.157
F 4e 0.122 0.221 0.824
K has 8 F at 2.60–3.04 Å; Ca has 7 F at 2.15–2.42 Å; Ge has 6 F at 1.77–1.83 Å.

The relaxation of KCaGeF7 on the coarser k-mesh, printed by the script:
step   energy/eV  volume/Å³  force/(eV/Å)  pressure/GPa  cycles
   1  -344.61263    571.279        0.5495         1.189      13
   2  -344.62146    559.922        0.5662         2.061      11
   3  -344.73033    563.696        0.0295        -0.052      13
   4  -344.73039    564.759        0.0334        -0.094      11

VASP's OSZICAR for KCaGeF7, on the final 3×3×3 k-mesh:
       N       E                     dE             d eps       ncg     rms          rms(c)
DAV:   1    -0.344733794696E+03   -0.34473E+03   -0.69928E+00  8529   0.205E+01    0.286E+00
DAV:   2    -0.344735823251E+03   -0.20286E-02   -0.67999E-01  9792   0.506E+00    0.349E+00
DAV:   3    -0.344737167778E+03   -0.13445E-02   -0.45235E-02  9691   0.113E+00    0.314E+00
DAV:   4    -0.344732636197E+03    0.45316E-02   -0.11922E-02 10384   0.823E-01    0.195E+00
DAV:   5    -0.344730983482E+03    0.16527E-02   -0.15675E-02  9616   0.737E-01    0.966E-01
DAV:   6    -0.344731187916E+03   -0.20443E-03   -0.57227E-03 10760   0.775E-01    0.420E-01
DAV:   7    -0.344731189149E+03   -0.12327E-05   -0.51825E-04  9552   0.153E-01    0.928E-02
DAV:   8    -0.344731213214E+03   -0.24065E-04   -0.95893E-05  6440   0.154E-01    0.116E-01
DAV:   9    -0.344731218606E+03   -0.53917E-05   -0.59088E-05  6056   0.432E-02
   1 F= -.34473122E+03 E0= -.34473122E+03  d E =-.845469E-11

KGeF5, as DFT relaxed it:
P212121; a 4.898, b 5.563, c 13.895, α 90.0, β 90.0, γ 90.0
K 4a 0.215 0.158 0.658
Ge 4a 0.802 0.648 0.589
F 4a 0.622 0.465 0.671
F 4a 0.097 0.656 0.663
F 4a 0.688 0.920 0.639
F 4a 0.917 0.400 0.522
F 4a 0.995 0.847 0.496
K has 10 F at 2.63–3.04 Å; Ge has 6 F at 1.76–1.95 Å.

The relaxation of KGeF5 on the coarser k-mesh, printed by the script:
step   energy/eV  volume/Å³  force/(eV/Å)  pressure/GPa  cycles
   1  -223.50642    402.915        0.1985        -0.822      13
   2  -223.56186    394.909        0.2018        -0.379      11
   3  -223.63294    384.197        0.0761        -0.376      13
   4  -223.63178    375.771        0.1556        -0.246      15
   5  -223.63876    376.271        0.0324          0.21      16
   6  -223.64408    378.573        0.0227         0.051      12

VASP's OSZICAR for KGeF5, on the final 5×4×2 k-mesh:
       N       E                     dE             d eps       ncg     rms          rms(c)
DAV:   1    -0.223649420561E+03   -0.22365E+03   -0.65241E+00  7152   0.337E+01    0.279E+00
DAV:   2    -0.223624481009E+03    0.24940E-01   -0.15366E+00  9200   0.205E+01    0.511E+00
DAV:   3    -0.223647880187E+03   -0.23399E-01   -0.24331E-01  8912   0.309E+00    0.391E+00
DAV:   4    -0.223648061730E+03   -0.18154E-03   -0.11158E-02 10192   0.717E-01    0.382E+00
DAV:   5    -0.223644503877E+03    0.35579E-02   -0.26095E-02  8736   0.269E+00    0.142E+00
DAV:   6    -0.223644649204E+03   -0.14533E-03   -0.36551E-03 10536   0.537E-01    0.916E-01
DAV:   7    -0.223644608775E+03    0.40429E-04   -0.46774E-04 10080   0.321E-01    0.678E-01
DAV:   8    -0.223644559891E+03    0.48884E-04   -0.19737E-04  8624   0.166E-01    0.385E-01
DAV:   9    -0.223644557496E+03    0.23959E-05   -0.17384E-04  7664   0.728E-02    0.299E-01
DAV:  10    -0.223644548556E+03    0.89397E-05   -0.18038E-05  4960   0.265E-02    0.204E-01
DAV:  11    -0.223644536581E+03    0.11975E-04   -0.99147E-06  4040   0.414E-02    0.988E-02
DAV:  12    -0.223644530392E+03    0.61895E-05   -0.64257E-06  3776   0.208E-02
   1 F= -.22364453E+03 E0= -.22364453E+03  d E =-.119281E-13

The lowest states of the two searches for KCaGe2F11, in the potential:
group  atoms  Å³/atom  meV/atom
P-1       30    13.28       0.0
P-1       30    13.58       1.9
P-1       30    14.02      10.1
P-1       60    13.74      10.7
P-1       30    14.73      15.3
P-1       30    14.72      15.3
P1        30    14.85      16.6
P1        30    14.85      16.6
P21       30    13.95      18.3
P1        30    13.12      20.0
P-1       60    14.65      20.7
P1        60    13.96      20.9

The lowest of them:
P-1; a 7.154, b 7.395, c 7.742, α 97.6, β 92.0, γ 100.5
K 2i 0.332 0.455 0.244
Ca 2i 0.797 0.141 0.310
Ge 2i 0.851 0.621 0.279
Ge 2i 0.728 0.057 0.803
F 2i 0.599 0.223 0.880
F 2i 0.219 0.983 0.981
F 2i 0.991 0.328 0.533
F 2i 0.945 0.416 0.211
F 2i 0.050 0.751 0.164
F 2i 0.526 0.872 0.768
F 2i 0.227 0.167 0.658
F 2i 0.118 0.096 0.272
F 2i 0.690 0.107 0.587
F 2i 0.705 0.581 0.089
F 2i 0.321 0.516 0.607
K has 8 F at 2.56–3.00 Å; Ca has 7 F at 2.29–2.40 Å; Ge has 6 F at 1.73–1.92 Å.

The lowest states of the two searches for KCaGeF7, in the potential:
group  atoms  Å³/atom  meV/atom
P21/c     40    14.28       0.0
P21/c     40    14.28       0.0
P21/c     40    14.36       1.1
P21/c     40    14.36       1.1
P-1       40    13.89       6.6
P-1       40    13.89       6.6
C2        20    14.24       6.8
C2        20    14.24       6.8
C2        40    14.26       6.8
P1        20    13.85       8.3
P-1       20    13.36       9.7
P-1       20    14.44      10.1

The lowest of them:
P-1; a 7.547, b 7.734, c 10.203, α 90.0, β 73.6, γ 90.0
K 2i 0.688 0.260 0.427
K 2i 0.811 0.760 0.074
Ca 2i 0.717 0.468 0.773
Ca 2i 0.783 0.968 0.727
Ge 2i 0.816 0.738 0.438
Ge 2i 0.684 0.237 0.062
F 2i 0.535 0.295 0.959
F 2i 0.577 0.402 0.182
F 2i 0.708 0.575 0.562
F 2i 0.659 0.895 0.541
F 2i 0.923 0.902 0.318
F 2i 0.793 0.075 0.939
F 2i 0.965 0.795 0.541
F 2i 0.973 0.579 0.346
F 2i 0.841 0.395 0.960
F 2i 0.527 0.078 0.154
F 2i 0.840 0.190 0.156
F 2i 0.660 0.691 0.345
F 2i 0.799 0.721 0.824
F 2i 0.702 0.221 0.676
K has 8 F at 2.59–3.06 Å; Ca has 7 F at 2.16–2.42 Å; Ge has 6 F at 1.75–1.81 Å.

The lowest states of the two searches for K3Ca2Ge4F23, in the potential:
group  atoms  Å³/atom  meV/atom
Cc        64    14.15       0.0
P1        64    14.51       1.5
P1        64    14.43       1.8
P1        64    14.72       2.1
P1        64    14.04       2.8
P1        32    14.21       3.6
P1        64    15.24       7.0
P21       64    14.73       7.1
P1        64    14.87       7.9
P1        64    14.68       8.2
P1        64    14.86       8.7
P21       64    14.75       8.8

The lowest of them:
P1; a 9.996, b 10.360, c 11.327, α 117.2, β 116.2, γ 90.0
K 0.556 0.791 0.014
K 0.787 0.522 0.477
K 0.138 0.444 0.817
K 0.587 0.260 0.006
K 0.827 0.000 0.485
K 0.567 0.372 0.674
Ca 0.164 0.906 0.233
Ca 0.551 0.845 0.626
Ca 0.170 0.964 0.865
Ca 0.178 0.419 0.258
Ge 0.429 0.119 0.238
Ge 0.838 0.156 0.823
Ge 0.893 0.709 0.859
Ge 0.895 0.170 0.274
Ge 0.280 0.596 0.632
Ge 0.867 0.642 0.218
Ge 0.261 0.078 0.668
Ge 0.437 0.627 0.253
F 0.011 0.748 0.790
F 0.422 0.600 0.398
F 0.811 0.314 0.257
F 0.057 0.681 0.991
F 0.569 0.288 0.378
F 0.668 0.047 0.633
F 0.251 0.496 0.124
F 0.269 0.947 0.093
F 0.312 0.435 0.500
F 0.027 0.725 0.231
F 0.007 0.242 0.005
F 0.268 0.766 0.774
F 0.997 0.037 0.299
F 0.740 0.737 0.717
F 0.945 0.484 0.192
F 0.199 0.640 0.485
F 0.615 0.759 0.414
F 0.248 0.984 0.487
F 0.124 0.927 0.622
F 0.097 0.498 0.573
F 0.414 0.989 0.729
F 0.346 0.779 0.306
F 0.930 0.005 0.762
F 0.286 0.218 0.185
F 0.960 0.901 0.006
F 0.740 0.035 0.107
F 0.114 0.167 0.616
F 0.436 0.656 0.112
F 0.369 0.541 0.771
F 0.879 0.672 0.384
F 0.769 0.671 0.918
F 0.878 0.219 0.432
F 0.559 0.009 0.272
F 0.744 0.296 0.876
F 0.747 0.050 0.869
F 0.372 0.118 0.367
F 0.043 0.239 0.261
F 0.843 0.516 0.721
F 0.692 0.532 0.060
F 0.467 0.704 0.701
F 0.532 0.482 0.219
F 0.281 0.160 0.859
F 0.912 0.243 0.755
F 0.446 0.090 0.077
F 0.799 0.802 0.235
F 0.403 0.234 0.737
K has 8 or 9 F at 2.51–3.07 Å; Ca has 7 or 8 F at 2.28–2.52 Å; Ge has 5 or 6 F at 1.71–1.86 Å.

The lowest states of the two searches for KCa2Ge2F13, in the potential:
group  atoms  Å³/atom  meV/atom
P-1       36    14.51       0.0
P-1       36    14.21       0.5
P1        36    14.47       0.7
P-1       36    14.65       0.8
P1        36    14.24       1.0
P1        36    14.30       1.1
P-1       36    13.64       6.8
P1        18    13.45       7.4
P1        54    13.44       7.7
P1        36    13.44       7.9
P1        18    13.31       8.0
P1        36    12.89       8.9

The lowest of them:
P-1; a 5.214, b 10.235, c 10.913, α 111.4, β 92.3, γ 103.6
K 2i 0.824 0.646 0.431
Ca 2i 0.854 0.628 0.891
Ca 2i 0.025 0.002 0.165
Ge 2i 0.590 0.259 0.307
Ge 2i 0.580 0.283 0.821
F 2i 0.284 0.867 0.208
F 2i 0.452 0.134 0.143
F 2i 0.675 0.843 0.638
F 2i 0.675 0.781 0.089
F 2i 0.193 0.850 0.684
F 2i 0.291 0.618 0.528
F 2i 0.535 0.556 0.141
F 2i 0.801 0.375 0.976
F 2i 0.375 0.370 0.292
F 2i 0.167 0.629 0.251
F 2i 0.355 0.192 0.675
F 2i 0.163 0.631 0.750
F 2i 0.038 0.865 0.951
K has 10 F at 2.65–3.17 Å; Ca has 7 F at 2.21–2.52 Å; Ge has 6 F at 1.74–1.83 Å.

The lowest states of the two searches for K3Ca2Ge3F19, in the potential:
group  atoms  Å³/atom  meV/atom
C2/c      54    13.77       0.0
Cc        54    14.27      10.7
P1        54    14.14      12.2
P1        54    13.75      13.5
P1        54    13.99      14.1
P1        54    13.87      14.2
P1        54    14.76      25.7
P1        54    14.97      26.1
P1        54    14.99      27.7
P1        54    15.50      27.8
P1        54    15.58      28.6
P1        54    15.38      29.1

The lowest of them:
Cc; a 16.811, b 9.302, c 9.639, α 90.0, β 99.4, γ 90.0
K 4a 0.133 0.817 0.017
K 4a 0.494 0.000 0.748
K 4a 0.355 0.317 0.980
Ca 4a 0.369 0.253 0.458
Ca 4a 0.119 0.247 0.038
Ge 4a 0.200 0.492 0.251
Ge 4a 0.494 0.500 0.248
Ge 4a 0.288 0.008 0.245
F 4a 0.270 0.621 0.221
F 4a 0.002 0.835 0.157
F 4a 0.223 0.071 0.092
F 4a 0.413 0.574 0.823
F 4a 0.127 0.455 0.603
F 4a 0.249 0.864 0.857
F 4a 0.494 0.836 0.998
F 4a 0.361 0.045 0.893
F 4a 0.150 0.388 0.857
F 4a 0.360 0.148 0.221
F 4a 0.421 0.565 0.104
F 4a 0.066 0.935 0.392
F 4a 0.218 0.879 0.276
F 4a 0.486 0.336 0.839
F 4a 0.238 0.636 0.639
F 4a 0.127 0.352 0.275
F 4a 0.338 0.112 0.640
F 4a 0.075 0.074 0.173
F 4a 0.264 0.572 0.905
K has 8 or 9 F at 2.61–3.07 Å; Ca has 7 F at 2.23–2.47 Å; Ge has 6 F at 1.74–1.82 Å.

The lowest states of the two searches for KCa2Ge3F17, in the potential:
group  atoms  Å³/atom  meV/atom
P-1       46    13.74       0.0
P-1       46    13.57       1.3
P1        46    13.55       5.2
P1        23    13.76       5.4
P1        46    13.70       8.5
P1        46    13.71       9.0
P1        46    14.17      17.1
P1        46    14.55      18.5
P1        46    14.37      18.9
C2        23    14.63      19.4
P1        46    14.61      19.4
P1        23    14.01      20.4

The lowest of them:
P-1; a 6.928, b 10.129, c 10.131, α 106.7, β 102.7, γ 103.1
K 2i 0.968 0.423 0.151
Ca 2i 0.589 0.780 0.801
Ca 2i 0.769 0.811 0.391
Ge 2i 0.864 0.061 0.196
Ge 1h 0.500 0.500 0.500
Ge 2i 0.216 0.866 0.283
Ge 1e 0.500 0.500 0.000
F 2i 0.571 0.168 0.617
F 2i 0.695 0.959 0.019
F 2i 0.406 0.346 0.837
F 2i 0.232 0.777 0.115
F 2i 0.552 0.386 0.104
F 2i 0.299 0.035 0.730
F 2i 0.263 0.803 0.792
F 2i 0.640 0.960 0.704
F 2i 0.016 0.088 0.821
F 2i 0.400 0.646 0.558
F 2i 0.247 0.469 0.017
F 2i 0.692 0.581 0.675
F 2i 0.048 0.150 0.127
F 2i 0.665 0.601 0.427
F 2i 0.853 0.045 0.559
F 2i 0.959 0.837 0.628
F 2i 0.025 0.712 0.279
K has 8 F at 2.62–2.90 Å; Ca has 7 or 8 F at 2.25–2.55 Å; Ge has 6 F at 1.73–1.95 Å.
